# Thermal expansion and heat capacity: CsNa5O3, polymorph S3

The nominal charges in CsNa5O3 are Cs +1, Na +1 and O -2.

Thermal expansion and heat capacity of polymorph S3, from harmonic phonons in the learned potential
| At 300 K | Value | Error bar | The bar covers |
| --- | --- | --- | --- |
| Volume expansion, first order (10⁻⁶/K) | 77.0 | ±3.4 | supercell, mesh and strain; the overall force ratio to DFT |
| Grüneisen parameter, αBV/Cv | 0.97 | ±0.05 | supercell, mesh and strain; the overall force ratio to DFT |
| Cp (J/(K mol of atoms)) | 22.98 | ±0.05 | supercell, mesh and strain; the expansion's bar |
| Vibrational entropy (J/(K mol of atoms)) | 27.72 | ±0.13 | supercell, mesh and strain; the overall force ratio to DFT |
| Static bulk modulus (GPa) | 28.1 | ±0.3 | supercell, mesh and strain; the overall force ratio to DFT |
| Cp (J/(g K)) | 0.699 | ±0.002 | supercell, mesh and strain; the expansion's bar |
| Debye temperature of the hot limit, from the mean square frequency (K) | 450 | not calculated | nothing |

Linear expansion of S3 at 300 K, to first order (10⁻⁶/K)
| Run | Along a | Along b | Along c | Least principal value | Middle | Greatest |
| --- | --- | --- | --- | --- | --- | --- |
| Main | 27.9 | 27.9 | 21.1 | 21.1 | 27.9 | 27.9 |
| Repeated with other settings | 28.1 | 28.1 | 19.8 | 19.7 | 28.1 | 28.1 |

Against temperature
| T (K) | Volume expansion, first order (10⁻⁶/K) | Volume expansion, quasi-harmonic over volume (10⁻⁶/K) | Cp, first order (J/(g K)) | Bulk modulus, quasi-harmonic over volume (GPa) |
| --- | --- | --- | --- | --- |
| 100 | 44.6 | none | 0.368 | none |
| 200 | 69.1 | none | 0.613 | none |
| 300 | 77.0 | none | 0.699 | none |
| 400 | 80.1 | none | 0.739 | none |
| 600 | 82.6 | none | 0.778 | none |

Sources of the error bar on the first-order volume expansion of S3, added in quadrature
| Source | Arithmetic | Change (10⁻⁶/K) |
| --- | --- | --- |
| supercell, mesh and strain | 75.98 − 76.95 | −0.97 |
| the overall force ratio to DFT | 76.95 × (0.99²/0.94 − 1) | 3.28 |

Limits and warnings
No bar covers anharmonicity beyond the quasi-harmonic level or the functional's error. The test against DFT enters only as overall ratios of the forces in a fixed cell, and strains nothing, so the potential's error can be far over these bars, most of all in the bulk modulus.
For S3 the route over volume gave too little to compare with, so the expansion's bar lacks the two theories' difference, which may be its largest part.
With the force constants interpolated between the supercell's own wave vectors, S3 has imaginary modes down to 0.26i THz, which are left out of any sum that meets them. At q = (0, 0, 1/2) in the conventional cell's reciprocal axes, interpolation gives 0.26i THz, and a supercell that holds that wave vector gives 0.25 THz. So that mode is an artefact of the interpolation.
In S3 46% of the rms force at 600 K isn't harmonic, so its values at that temperature and above are rough.
No separate long-range electric term is added to the phonons, so the splitting of longitudinal from transverse optical modes is missing at Γ and rough near it.
Values above room temperature assume that the phase survives.

Wall time and hardware
The relaxation and the phonons at rest, under strain and at each volume, with their tests, in the learned potential, for S3 (18 atoms in the cell): 82 s on one H100 and 20 CPU cores, both shared with up to five other calculations.
